# A search for the full decomposition for F1-1: Cd5Bi6PbO18F6

Its self-consistent runs, the preliminary ones and those for corrections included. Energies and band edges depend on the cutoff and k-points, and different programs and functionals share no zero
| Program | Functional | Cutoff (eV) | Cell | Å³/atom | k-points | Energy (eV) | Pressure (GPa) | Largest force (eV/Å) |
| --- | --- | --- | --- | --- | --- | --- | --- | --- |
| VASP | r2scan+rvv10 (spin) | 500 | O8 | 12.975 | 12 | −45.84282 |  | 0.6843 |
| VASP | r2scan+rvv10 (spin) | 600 | O8 | 16.455 | 12 | −46.56322 | 0.073 | 0.0369 |
| VASP | r2scan+rvv10 (spin) | 600 | O8 | 16.382 | 9 | −46.56355 | 0.006 | 0.0039 |
| VASP | r2scan+rvv10 | 500 | O8 | 16.382 | 9 | −40.87446 |  | 0.2180 |
| VASP | r2scan+rvv10 (spin) | 500 | O8 | 16.382 | 9 | −46.54379 |  | 0.1064 |
| VASP | r2scan+rvv10 (spin) | 500 | O8 | 16.382 | 9 | −46.54180 |  | 0.0977 |
| VASP | r2scan+rvv10 (spin) | 500 | O16 | 16.382 | 9 | −93.07049 |  | 0.0945 |
| VASP | r2scan+rvv10 (spin) | 500 | O16 | 16.382 | 10 | −93.08611 |  | 0.0902 |
| VASP | r2scan+rvv10 (spin) | 600 | O8 | 16.382 | 26 | −46.56329 | −0.103 | 0.0045 |
| VASP | r2scan+rvv10 (spin) | 500 | O8 | 12.975 | 24 | −45.84319 |  | 0.6848 |
| VASP | r2scan+rvv10 (spin) | 500 | O8 | 12.975 | 24 | −46.15198 |  | 0.6853 |
| VASP | r2scan+rvv10 (spin) | 500 | O16 | 12.975 | 22 | −92.15458 |  | 0.7489 |
| VASP | r2scan+rvv10 (spin) | 500 | Cd1F2 | 12.960 | 10 | −32.92834 |  | 0.0000 |
| VASP | r2scan+rvv10 | 600 | Cd1F2 | 12.898 | 8 | −32.92196 | −0.013 | 0.0000 |
| VASP | r2scan+rvv10 | 600 | Cd1F2 | 12.898 | 29 | −32.92253 | −0.048 | 0.0000 |
| VASP | r2scan+rvv10 (spin) | 500 | Cd8Bi4O18 | 13.874 | 7 | −528.67373 |  | 0.1068 |
| VASP | r2scan+rvv10 | 600 | Cd8Bi4O18 | 13.716 | 7 | −528.70293 | 0.042 | 0.0163 |
| VASP | r2scan+rvv10 (spin) | 500 | Cd8Bi4O18 | 13.716 | 10 | −528.70824 |  | 0.0151 |
| VASP | r2scan+rvv10 | 500 | Cd8Bi4O18 | 13.716 | 10 | −528.70824 |  | 0.0203 |
| VASP | r2scan+rvv10 | 600 | Cd8Bi4O18 | 13.716 | 19 | −528.70609 | −0.034 | 0.0227 |
| VASP | r2scan+rvv10 (spin) | 500 | Bi2O2F2 | 14.461 | 12 | −144.91643 |  | 0.0458 |
| VASP | r2scan+rvv10 | 600 | Bi2O2F2 | 14.320 | 9 | −144.91091 | −0.011 | 0.0057 |
| VASP | r2scan+rvv10 | 600 | Bi2O2F2 | 14.320 | 32 | −144.91186 | −0.003 | 0.0089 |
| VASP | r2scan+rvv10 (spin) | 500 | Cd4Pb2O8 | 13.456 | 12 | −253.37086 |  | 0.0620 |
| VASP | r2scan+rvv10 | 600 | Cd4Pb2O8 | 13.269 | 12 | −253.37929 | −0.004 | 0.0050 |
| VASP | r2scan+rvv10 | 600 | Cd4Pb2O8 | 13.269 | 38 | −253.39250 | 0.039 | 0.0064 |
| VASP | r2scan+rvv10 | 600 | Cd4Pb2O8 | 13.269 | 32 | −253.39234 | 0.037 | 0.0064 |
| VASP | r2scan+rvv10 (spin) | 500 | Pb4F8 | 16.100 | 12 | −275.77993 |  | 0.0422 |
| VASP | r2scan+rvv10 | 600 | Pb4F8 | 15.566 | 9 | −275.79955 | 0.082 | 0.0082 |
| VASP | r2scan+rvv10 | 600 | Pb4F8 | 15.566 | 28 | −275.79921 | 0.044 | 0.0078 |
